# A search under pressure: Sr5Ge2Cl2

DFT here is VASP in r²SCAN+rVV10.

S31 at 5 GPa, as DFT relaxed it:
P212121; a 8.762, b 8.770, c 12.535, α 90.0, β 90.0, γ 90.0
Sr 4a 0.543 0.639 0.597
Sr 4a 0.696 0.270 0.671
Sr 4a 0.176 0.886 0.121
Sr 4a 0.178 0.469 0.541
Sr 4a 0.563 0.115 0.199
Ge 4a 0.508 0.834 0.047
Ge 4a 0.101 0.567 0.274
Cl 4a 0.370 0.936 0.356
Cl 4a 0.726 0.714 0.406
Sr has 5 or 6 Ge/Cl at 2.89–3.52 Å.

VASP's OSZICAR for S31 at 5 GPa, and the stress from its OUTCAR, to which the script adds a correction for the finite basis (the Pulay stress):
       N       E                     dE             d eps       ncg     rms          rms(c)
DAV:   1    -0.592670067670E+03   -0.59267E+03   -0.11900E+01  4088   0.132E+01    0.627E+01
DAV:   2    -0.592522403491E+03    0.14766E+00   -0.79150E-01  5368   0.475E+00    0.373E+01
DAV:   3    -0.592517099969E+03    0.53035E-02   -0.75527E-01  4960   0.290E+00    0.739E+00
DAV:   4    -0.592492852729E+03    0.24247E-01   -0.19990E-01  5632   0.230E+00    0.420E+00
DAV:   5    -0.592495392766E+03   -0.25400E-02   -0.19497E-02  5992   0.393E-01    0.178E+00
DAV:   6    -0.592495207512E+03    0.18525E-03   -0.22297E-03  4528   0.127E-01    0.114E+00
DAV:   7    -0.592495050244E+03    0.15727E-03   -0.57073E-04  5280   0.118E-01    0.334E-01
DAV:   8    -0.592495047184E+03    0.30601E-05   -0.62148E-05  3272   0.189E-02
   1 F= -.59249505E+03 E0= -.59249505E+03  d E =-.238542E-13
  in kB      49.50507    50.14395    47.97245     0.00000     0.00000     0.00000
  external pressure =       49.21 kB  Pullay stress =        0.00 kB

S1 at 5 GPa, as DFT relaxed it:
Pcca; a 8.830, b 6.977, c 16.003, α 90.0, β 90.0, γ 90.0
Sr 4c 0.000 0.835 0.250
Sr 8f 0.388 0.715 0.115
Sr 4e 0.750 0.500 0.073
Sr 4d 0.750 0.000 0.048
Ge 8f 0.055 0.742 0.068
Cl 8f 0.174 0.780 0.793
Sr has 5 or 6 Ge/Cl at 2.93–3.32 Å.

VASP's OSZICAR for S1 at 5 GPa, and the stress from its OUTCAR, to which the script adds a correction for the finite basis (the Pulay stress):
       N       E                     dE             d eps       ncg     rms          rms(c)
DAV:   1    -0.593231973665E+03   -0.59323E+03   -0.12036E+01  5920   0.134E+01    0.626E+01
DAV:   2    -0.593073277621E+03    0.15870E+00   -0.79774E-01  7832   0.495E+00    0.371E+01
DAV:   3    -0.593073122722E+03    0.15490E-03   -0.69357E-01  7328   0.274E+00    0.724E+00
DAV:   4    -0.593051138459E+03    0.21984E-01   -0.18005E-01  8320   0.215E+00    0.373E+00
DAV:   5    -0.593053374138E+03   -0.22357E-02   -0.20370E-02  8984   0.375E-01    0.713E-01
DAV:   6    -0.593053207809E+03    0.16633E-03   -0.11063E-03  7952   0.188E-01    0.559E-01
DAV:   7    -0.593053109544E+03    0.98265E-04   -0.15026E-04  6704   0.469E-02    0.158E-01
DAV:   8    -0.593053099595E+03    0.99494E-05   -0.56113E-05  4776   0.262E-02
   1 F= -.59305310E+03 E0= -.59305310E+03  d E =-.205763E-11
  in kB      49.59988    49.94060    47.93747    -0.00000     0.00000     0.00000
  external pressure =       49.16 kB  Pullay stress =        0.00 kB

S16 at 5 GPa, as DFT relaxed it:
Iba2; a 6.903, b 17.597, c 16.151, α 90.0, β 90.0, γ 90.0
Sr 8c 0.823 0.875 0.752
Sr 8c 0.788 0.681 0.618
Sr 8c 0.282 0.071 0.386
Sr 4b 0.500 0.000 0.571
Sr 4a 0.000 0.000 0.551
Sr 8c 0.510 0.745 0.444
Ge 8c 0.754 0.847 0.570
Ge 8c 0.264 0.903 0.434
Cl 8c 0.793 0.785 0.291
Cl 8c 0.774 0.038 0.710
Sr has 5 or 6 Ge/Cl at 2.93–3.35 Å.

VASP's OSZICAR for S16 at 5 GPa, and the stress from its OUTCAR, to which the script adds a correction for the finite basis (the Pulay stress):
       N       E                     dE             d eps       ncg     rms          rms(c)
DAV:   1    -0.593038921168E+03   -0.59304E+03   -0.12060E+01  4080   0.133E+01    0.634E+01
DAV:   2    -0.592874374249E+03    0.16455E+00   -0.80709E-01  5328   0.499E+00    0.376E+01
DAV:   3    -0.592873201033E+03    0.11732E-02   -0.70083E-01  4968   0.277E+00    0.728E+00
DAV:   4    -0.592850991251E+03    0.22210E-01   -0.18557E-01  5536   0.219E+00    0.395E+00
DAV:   5    -0.592853346995E+03   -0.23557E-02   -0.20545E-02  6016   0.386E-01    0.568E-01
DAV:   6    -0.592853171305E+03    0.17569E-03   -0.93321E-04  5344   0.199E-01    0.307E-01
DAV:   7    -0.592853094350E+03    0.76955E-04   -0.14070E-04  4208   0.842E-02    0.173E-01
DAV:   8    -0.592853080124E+03    0.14226E-04   -0.44055E-05  3168   0.805E-02    0.293E-02
DAV:   9    -0.592853076465E+03    0.36595E-05   -0.15413E-05  2504   0.247E-02
   1 F= -.59285308E+03 E0= -.59285308E+03  d E =-.137129E-17
  in kB      49.98199    49.95839    48.23178     0.00000     0.00000     0.00000
  external pressure =       49.39 kB  Pullay stress =        0.00 kB

Sr2Ge at 5 GPa, as DFT relaxed it:
Pnma; a 7.499, b 5.013, c 9.255, α 90.0, β 90.0, γ 90.0
Sr 4c 0.834 0.250 0.079
Sr 4c 0.516 0.750 0.187
Ge 4c 0.249 0.750 0.599
Sr has 4 or 5 Ge at 3.04–3.65 Å.

VASP's OSZICAR for Sr2Ge at 5 GPa, and the stress from its OUTCAR, to which the script adds a correction for the finite basis (the Pulay stress):
       N       E                     dE             d eps       ncg     rms          rms(c)
DAV:   1    -0.217552782312E+03   -0.21755E+03   -0.54911E+00  2560   0.185E+01    0.483E+01
DAV:   2    -0.217462645595E+03    0.90137E-01   -0.56038E-01  2896   0.696E+00    0.301E+01
DAV:   3    -0.217470658188E+03   -0.80126E-02   -0.26870E-01  2936   0.353E+00    0.845E+00
DAV:   4    -0.217459647363E+03    0.11011E-01   -0.69666E-02  2928   0.237E+00    0.277E+00
DAV:   5    -0.217460564191E+03   -0.91683E-03   -0.47886E-03  3656   0.328E-01    0.423E-01
DAV:   6    -0.217460472509E+03    0.91682E-04   -0.32771E-04  2880   0.113E-01    0.768E-02
DAV:   7    -0.217460459307E+03    0.13203E-04   -0.41504E-05  2496   0.391E-02    0.273E-02
DAV:   8    -0.217460457296E+03    0.20110E-05   -0.38378E-06  1576   0.137E-02
   1 F= -.21746046E+03 E0= -.21746046E+03  d E =-.109879E-11
  in kB      49.84899    49.34385    49.39037     0.00000     0.00000     0.00000
  external pressure =       49.53 kB  Pullay stress =        0.00 kB

SrCl2 at 5 GPa, as DFT relaxed it:
Pnma; a 7.260, b 4.332, c 8.758, α 90.0, β 90.0, γ 90.0
Sr 4c 0.250 0.750 0.122
Cl 4c 0.471 0.750 0.829
Cl 4c 0.145 0.250 0.932
Sr has 9 Cl at 2.82–3.25 Å.

VASP's OSZICAR for SrCl2 at 5 GPa, and the stress from its OUTCAR, to which the script adds a correction for the finite basis (the Pulay stress):
       N       E                     dE             d eps       ncg     rms          rms(c)
DAV:   1    -0.158714664445E+03   -0.15871E+03   -0.25792E+00  1708   0.847E+00    0.214E+01
DAV:   2    -0.158709176841E+03    0.54876E-02   -0.68247E-02  2056   0.127E+00    0.118E+01
DAV:   3    -0.158706830909E+03    0.23459E-02   -0.54600E-02  1976   0.105E+00    0.976E-01
DAV:   4    -0.158706148394E+03    0.68252E-03   -0.75104E-03  1944   0.391E-01    0.105E+00
DAV:   5    -0.158706220084E+03   -0.71690E-04   -0.44260E-04  2144   0.921E-02    0.247E-01
DAV:   6    -0.158706219536E+03    0.54755E-06   -0.79472E-05  1988   0.459E-02    0.131E-01
DAV:   7    -0.158706221282E+03   -0.17458E-05   -0.71029E-06  1528   0.138E-02
   1 F= -.15870622E+03 E0= -.15870622E+03  d E =-.265832E-24
  in kB      49.71400    49.52625    49.74645    -0.00000     0.00000     0.00000
  external pressure =       49.66 kB  Pullay stress =        0.00 kB
